# Ordering by a cluster expansion and Monte Carlo: Mn2Zn3Cu2Ni2Cl18

DFT here is VASP in r²SCAN+rVV10.

## The cells

The lattice of Mn2Zn3Cu2Ni2Cl18 (F1), in its primitive cell (Å, degrees and fractional coordinates), with the shared sites' fillings Mn 0.222, Ni 0.222, Cu 0.222, Zn 0.333
P-3m1; a 3.542, b 3.542, c 5.767, α 90.0, β 90.0, γ 120.0
Cl 0.667 0.333 0.764
Cl 0.333 0.667 0.236
Mn/Ni/Cu/Zn 0.000 0.000 0.000

The last line of VASP's OSZICAR on the fine mesh, in eV for the primitive cell
F1-1, 54 atoms: 1 F= -.48074773E+03 E0= -.48074773E+03  d E =-.432280E-14  mag=    31.9995
F1-589, 54 atoms: 1 F= -.48065492E+03 E0= -.48065492E+03  d E =-.506912E-09  mag=    32.0031
F1-1054, 54 atoms: 1 F= -.48061557E+03 E0= -.48061557E+03  d E =-.257063E-12  mag=    30.0000
F1-SQS, 54 atoms: 1 F= -.48044455E+03 E0= -.48044455E+03  d E =-.147249E-06  mag=    32.0157
O8, 27 atoms: 1 F= -.24019911E+03 E0= -.24019246E+03  d E =-.133082E-01  mag=    15.9013
O9, 27 atoms: 1 F= -.24018859E+03 E0= -.24018859E+03  d E =-.140248E-09  mag=    16.0001
O10, 27 atoms: 1 F= -.24019142E+03 E0= -.24018717E+03  d E =-.849905E-02  mag=    15.9459
O11, 27 atoms: 1 F= -.24016746E+03 E0= -.24016746E+03  d E =-.371443E-06  mag=    16.0002
O12, 27 atoms: 1 F= -.24016112E+03 E0= -.24013887E+03  d E =-.445064E-01  mag=    15.5244
O13, 27 atoms: 1 F= -.24015740E+03 E0= -.24013576E+03  d E =-.432711E-01  mag=    15.4464
O14, 27 atoms: 1 F= -.24012288E+03 E0= -.24011790E+03  d E =-.995632E-02  mag=    15.9417
O15, 27 atoms: 1 F= -.24011897E+03 E0= -.24010875E+03  d E =-.204392E-01  mag=    15.8480

Orderings in DFT, in meV per atom from the lowest. Those without an earlier name are named O with their rank
| Ordering | Atoms | Space group | Volume (Å³/atom) | Gap in r²SCAN+rVV10 (eV) | DFT | Predicted with it left out |
| --- | --- | --- | --- | --- | --- | --- |
| F1-1 | 54 | P1 | 20.90 | 0.556 | 0.00 | 1.11 |
| O2 | 54 | P1 | 20.87 | 0.543 | 0.27 | 3.07 |
| F1-589 | 54 | P1 | 20.89 | 0.241 | 1.72 | 5.66 |
| F1-1054 | 54 | P1 | 20.99 | 0.407 | 2.45 | 2.96 |
| O5 | 54 | P1 | 20.90 | 0.228 | 3.16 | 4.51 |
| F1-SQS | 54 | P1 | 20.86 | 0.193 | 5.61 | 3.21 |
| O7 | 54 | P1 | 20.88 | 0.096 | 6.50 | 4.01 |
| O8 | 27 | P1 | 20.88 | 0.120 | 6.72 | 8.80 |
| O9 | 27 | P1 | 20.85 | 0.239 | 6.86 | 7.21 |
| O10 | 27 | P1 | 20.79 | 0.201 | 6.91 | 8.55 |
| O11 | 27 | P1 | 20.81 | 0.170 | 7.64 | 4.48 |
| O12 | 27 | P1 | 20.87 | 0.060 | 8.70 | 7.97 |
| O13 | 27 | P1 | 20.79 | 0.000 | 8.82 | 7.81 |
| O14 | 27 | P1 | 20.82 | 0.234 | 9.48 | 9.54 |
| O15 | 27 | P1 | 20.84 | 0.145 | 9.82 | 6.41 |

## The lowest new orderings as DFT relaxed them

O8: a 5.779, b 6.077, c 16.332, α 100.6, β 89.8, γ 90.9
Cl 0.208 0.231 0.774
Cl 0.751 0.016 0.668
Ni 0.980 0.899 0.774
Cl 0.214 0.128 0.558
Cl 0.785 0.896 0.442
Zn 0.976 0.780 0.559
Cl 0.278 0.979 0.334
Cl 0.795 0.753 0.220
Zn 0.049 0.656 0.334
Cl 0.240 0.864 0.105
Cl 0.739 0.663 0.992
Cu 0.009 0.549 0.110
Cl 0.218 0.785 0.880
Cl 0.749 0.568 0.773
Zn 0.971 0.455 0.884
Cl 0.213 0.680 0.669
Cl 0.745 0.458 0.563
Ni 0.979 0.347 0.667
Cl 0.238 0.545 0.453
Cl 0.794 0.328 0.342
Cu 0.008 0.223 0.449
Cl 0.277 0.433 0.228
Cl 0.777 0.234 0.115
Mn 0.039 0.101 0.226
Cl 0.220 0.347 0.999
Cl 0.744 0.114 0.881
Mn 0.980 0.997 0.995
Energy 6.72 meV per atom.

O9: a 6.721, b 8.453, c 10.692, α 90.4, β 105.4, γ 105.3
Cl 0.949 0.194 0.820
Cl 0.712 0.495 0.948
Zn 0.327 0.345 0.890
Cl 0.955 0.182 0.494
Cl 0.733 0.475 0.604
Mn 0.355 0.322 0.555
Cl 0.307 0.532 0.711
Cl 0.028 0.805 0.837
Cu 0.667 0.668 0.776
Cl 0.970 0.203 0.171
Cl 0.701 0.482 0.275
Cu 0.337 0.338 0.222
Cl 0.297 0.517 0.373
Cl 0.044 0.802 0.509
Ni 0.672 0.662 0.443
Cl 0.619 0.840 0.602
Cl 0.382 0.141 0.743
Zn 0.000 0.999 0.665
Cl 0.285 0.538 0.037
Cl 0.037 0.804 0.174
Ni 0.657 0.673 0.107
Cl 0.624 0.849 0.274
Cl 0.386 0.121 0.401
Zn 0.010 0.993 0.338
Cl 0.606 0.866 0.949
Cl 0.385 0.162 0.072
Mn 0.989 0.005 0.002
Energy 6.86 meV per atom.

O10: a 5.761, b 6.071, c 16.342, α 100.9, β 89.9, γ 90.7
Cl 0.255 0.216 0.785
Cl 0.760 0.029 0.676
Zn 0.017 0.894 0.783
Cl 0.210 0.137 0.562
Cl 0.720 0.904 0.443
Mn 0.959 0.791 0.554
Cl 0.219 0.996 0.330
Cl 0.783 0.770 0.219
Cu 0.994 0.670 0.327
Cl 0.244 0.878 0.115
Cl 0.786 0.653 0.003
Ni 0.018 0.545 0.111
Cl 0.255 0.772 0.892
Cl 0.779 0.553 0.778
Zn 0.025 0.435 0.892
Cl 0.219 0.660 0.666
Cl 0.720 0.459 0.552
Cu 0.990 0.344 0.670
Cl 0.211 0.574 0.435
Cl 0.764 0.343 0.319
Mn 0.962 0.234 0.442
Cl 0.246 0.425 0.214
Cl 0.783 0.215 0.110
Ni 0.009 0.109 0.218
Cl 0.253 0.330 0.004
Cl 0.778 0.103 0.893
Zn 0.020 0.991 0.002
Energy 6.91 meV per atom.

O11: a 6.074, b 9.138, c 11.059, α 107.8, β 105.5, γ 89.2
Cl 0.840 0.762 0.013
Cl 0.599 0.354 0.888
Mn 0.890 0.220 0.780
Cl 0.395 0.655 0.121
Cl 0.165 0.242 0.001
Zn 0.447 0.108 0.891
Cl 0.731 0.972 0.788
Cl 0.497 0.580 0.671
Mn 0.767 0.446 0.554
Cl 0.292 0.869 0.904
Cl 0.054 0.469 0.774
Zn 0.339 0.340 0.671
Cl 0.609 0.196 0.561
Cl 0.384 0.784 0.427
Cu 0.661 0.669 0.323
Cl 0.184 0.088 0.673
Cl 0.941 0.687 0.529
Cu 0.216 0.551 0.438
Cl 0.921 0.549 0.216
Cl 0.715 0.131 0.108
Zn 0.004 0.001 0.007
Cl 0.473 0.418 0.338
Cl 0.279 0.015 0.219
Ni 0.561 0.893 0.116
Cl 0.065 0.319 0.449
Cl 0.836 0.923 0.321
Ni 0.106 0.781 0.221
Energy 7.64 meV per atom.

O12: a 6.220, b 9.033, c 10.870, α 106.2, β 105.7, γ 89.0
Cl 0.588 0.688 0.544
Cl 0.036 0.969 0.778
Zn 0.999 0.002 0.998
Cl 0.051 0.793 0.437
Cl 0.485 0.096 0.677
Cu 0.444 0.111 0.889
Cl 0.491 0.911 0.321
Cl 0.927 0.189 0.556
Mn 0.890 0.220 0.778
Cl 0.928 0.017 0.211
Cl 0.380 0.314 0.454
Cu 0.333 0.333 0.666
Cl 0.390 0.130 0.098
Cl 0.850 0.429 0.338
Mn 0.778 0.443 0.556
Cl 0.853 0.249 0.000
Cl 0.285 0.535 0.232
Ni 0.221 0.555 0.443
Cl 0.292 0.348 0.879
Cl 0.724 0.653 0.115
Zn 0.665 0.669 0.331
Cl 0.742 0.473 0.782
Cl 0.183 0.762 0.009
Zn 0.110 0.777 0.221
Cl 0.177 0.569 0.659
Cl 0.606 0.877 0.896
Ni 0.554 0.891 0.109
Energy 8.70 meV per atom.

O13: a 6.210, b 6.697, c 15.085, α 84.9, β 90.7, γ 64.1
Cl 0.102 0.105 0.134
Cl 0.545 0.567 0.202
Mn 0.552 0.895 0.111
Cl 0.678 0.983 0.255
Cl 0.091 0.461 0.311
Zn 0.110 0.779 0.225
Cl 0.244 0.866 0.362
Cl 0.648 0.351 0.419
Ni 0.668 0.664 0.336
Cl 0.800 0.756 0.470
Cl 0.217 0.235 0.528
Ni 0.224 0.552 0.445
Cl 0.343 0.647 0.579
Cl 0.782 0.117 0.645
Zn 0.781 0.439 0.556
Cl 0.897 0.529 0.696
Cl 0.355 0.996 0.749
Zn 0.338 0.325 0.667
Cl 0.427 0.443 0.803
Cl 0.898 0.908 0.864
Cu 0.892 0.218 0.777
Cl 0.992 0.314 0.913
Cl 0.461 0.779 0.970
Mn 0.445 0.112 0.887
Cl 0.534 0.232 0.025
Cl 0.999 0.689 0.083
Cu 0.998 0.003 0.000
Energy 8.82 meV per atom.

O14: a 6.145, b 6.144, c 17.745, α 100.2, β 89.7, γ 59.1
Cl 0.904 0.491 0.247
Cl 0.965 0.707 0.076
Ni 0.661 0.660 0.000
Cl 0.812 0.743 0.584
Cl 0.885 0.937 0.409
Mn 0.559 0.884 0.332
Cl 0.233 0.830 0.255
Cl 0.307 0.046 0.076
Zn 0.994 0.993 0.001
Cl 0.140 0.084 0.591
Cl 0.195 0.299 0.409
Zn 0.882 0.238 0.332
Cl 0.024 0.279 0.925
Cl 0.085 0.482 0.746
Cu 0.791 0.443 0.668
Cl 0.561 0.192 0.255
Cl 0.625 0.386 0.076
Ni 0.327 0.326 0.000
Cl 0.503 0.392 0.591
Cl 0.545 0.611 0.417
Cu 0.220 0.562 0.332
Cl 0.361 0.601 0.925
Cl 0.446 0.810 0.745
Mn 0.113 0.783 0.668
Cl 0.683 0.939 0.925
Cl 0.749 0.155 0.753
Zn 0.467 0.107 0.669
Energy 9.48 meV per atom.

O15: a 5.781, b 9.365, c 10.555, α 100.1, β 89.6, γ 90.4
Cl 0.243 0.448 0.067
Cl 0.770 0.557 0.260
Zn 0.004 0.669 0.112
Cl 0.231 0.451 0.421
Cl 0.748 0.565 0.586
Ni 0.995 0.666 0.445
Cl 0.218 0.440 0.734
Cl 0.758 0.556 0.929
Zn 0.962 0.669 0.771
Cl 0.260 0.110 0.200
Cl 0.785 0.218 0.384
Mn 0.021 0.329 0.225
Cl 0.251 0.095 0.517
Cl 0.761 0.230 0.701
Cu 0.003 0.332 0.558
Cl 0.227 0.108 0.861
Cl 0.771 0.213 0.037
Zn 0.993 0.334 0.889
Cl 0.234 0.775 0.298
Cl 0.768 0.882 0.467
Ni 0.019 0.998 0.336
Cl 0.225 0.768 0.626
Cl 0.738 0.886 0.808
Mn 0.990 0.996 0.663
Cl 0.219 0.784 0.959
Cl 0.784 0.901 0.150
Cu 0.001 1.000 0.001
Energy 9.82 meV per atom.

## Every temperature

Canonical Monte Carlo (mchammer), cooling 16 boxes of 12×12×12 cells with 1728 shared sites, for about 80 kept sweeps at each temperature. Energies are from the lowest ordering in DFT, and ± is the standard error over the boxes. Vibrations are left out. The random limit, as the mean of 60 random fillings of one box, has 4.58 meV per atom (its height over that ordering's fitted energy varies by ± 0.55 over refits), and an entropy of 0.4563 k per atom, from which the rest is integrated. Its error grows on cooling, and can take it below zero
| T (K) | Energy (meV/atom) | Heat capacity (k per shared site) | Entropy (k/atom) | Free energy (meV/atom) |
| --- | --- | --- | --- | --- |
| 40000 | 4.53 ± 0.01 | 0.000 ± 0.000 | 0.4563 | −1568.31 |
| 16000 | 4.47 ± 0.00 | 0.000 ± 0.000 | 0.4563 | −624.62 |
| 9000 | 4.41 ± 0.00 | 0.001 ± 0.000 | 0.4562 | −349.41 |
| 6000 | 4.33 ± 0.01 | 0.002 ± 0.000 | 0.4561 | −231.48 |
| 4000 | 4.16 ± 0.01 | 0.004 ± 0.000 | 0.4557 | −152.91 |
| 3000 | 4.04 ± 0.00 | 0.007 ± 0.000 | 0.4552 | −113.65 |
| 2400 | 3.88 ± 0.01 | 0.010 ± 0.000 | 0.4546 | −90.13 |
| 2000 | 3.72 ± 0.01 | 0.017 ± 0.001 | 0.4537 | −74.48 |
| 1700 | 3.52 ± 0.01 | 0.026 ± 0.001 | 0.4525 | −62.76 |
| 1450 | 3.30 ± 0.01 | 0.039 ± 0.001 | 0.4508 | −53.03 |
| 1200 | 2.91 ± 0.01 | 0.066 ± 0.003 | 0.4474 | −43.35 |
| 1050 | 2.54 ± 0.01 | 0.106 ± 0.003 | 0.4435 | −37.59 |
| 900 | 1.96 ± 0.01 | 0.165 ± 0.005 | 0.4366 | −31.90 |
| 864 | 1.78 ± 0.01 | 0.205 ± 0.007 | 0.4342 | −30.55 |
| 830 | 1.54 ± 0.01 | 0.253 ± 0.012 | 0.4309 | −29.28 |
| 797 | 1.24 ± 0.01 | 0.319 ± 0.011 | 0.4267 | −28.06 |
| 780 | 1.10 ± 0.01 | 0.372 ± 0.018 | 0.4246 | −27.44 |
| 764 | 0.96 ± 0.02 | 0.408 ± 0.018 | 0.4225 | −26.86 |
| 731 | 0.46 ± 0.02 | 0.539 ± 0.019 | 0.4148 | −25.67 |
| 697 | −0.11 ± 0.02 | 0.525 ± 0.016 | 0.4054 | −24.46 |
| 680 | −0.37 ± 0.02 | 0.578 ± 0.031 | 0.4012 | −23.87 |
| 664 | −0.66 ± 0.02 | 0.584 ± 0.028 | 0.3962 | −23.32 |
| 631 | −1.20 ± 0.02 | 0.603 ± 0.033 | 0.3864 | −22.21 |
| 600 | −1.76 ± 0.02 | 0.518 ± 0.032 | 0.3759 | −21.19 |
| 565 | −2.28 ± 0.01 | 0.536 ± 0.025 | 0.3655 | −20.07 |
| 531 | −2.77 ± 0.03 | 0.425 ± 0.018 | 0.3550 | −19.02 |
| 520 | −2.99 ± 0.02 | 0.448 ± 0.025 | 0.3503 | −18.68 |
| 450 | −3.81 ± 0.02 | 0.296 ± 0.022 | 0.3306 | −16.63 |
| 390 | −4.31 ± 0.02 | 0.204 ± 0.016 | 0.3165 | −14.95 |
| 340 | −4.67 ± 0.02 | 0.138 ± 0.013 | 0.3050 | −13.61 |
| 300 | −4.86 ± 0.01 | 0.125 ± 0.013 | 0.2983 | −12.57 |
| 260 | −5.03 ± 0.01 | 0.097 ± 0.005 | 0.2911 | −11.55 |
| 225 | −5.13 ± 0.01 | 0.115 ± 0.010 | 0.2860 | −10.68 |
| 195 | −5.24 ± 0.01 | 0.116 ± 0.007 | 0.2803 | −9.95 |
| 170 | −5.35 ± 0.01 | 0.153 ± 0.012 | 0.2734 | −9.35 |
| 145 | −5.49 ± 0.01 | 0.229 ± 0.018 | 0.2630 | −8.77 |
| 125 | −5.65 ± 0.01 | 0.272 ± 0.018 | 0.2486 | −8.33 |
| 105 | −5.90 ± 0.02 | 0.374 ± 0.026 | 0.2236 | −7.92 |
| 90 | −6.11 ± 0.02 | 0.378 ± 0.024 | 0.1980 | −7.65 |
| 75 | −6.32 ± 0.02 | 0.315 ± 0.022 | 0.1680 | −7.41 |
| 62 | −6.48 ± 0.02 | 0.319 ± 0.026 | 0.1413 | −7.24 |
| 50 | −6.60 ± 0.02 | 0.200 ± 0.015 | 0.1155 | −7.10 |
| 40 | −6.68 ± 0.02 | 0.204 ± 0.025 | 0.0952 | −7.01 |

Order of Mn/Ni/Cu/Zn in those boxes. α is the Warren–Cowley parameter of a shell, with its number of neighbours: negative where unlike neighbours are commoner than by chance. The strongest wave's share of the occupations' variance, and the correlation beyond a quarter of the box along each axis (a root mean square), are near 0 without long-range order
| T (K) | α at 3.54 Å (6) | α at 5.77 Å (2) | α at 6.13 Å (6) | α at 6.77 Å (12) | α at 7.08 Å (6) | Strongest wave | Far along a | Far along b | Far along c |
| --- | --- | --- | --- | --- | --- | --- | --- | --- | --- |
| 40000 | 0.000 | −0.002 | 0.001 | 0.000 | −0.001 | 0.005 | 0.01 | 0.01 | 0.01 |
| 16000 | 0.002 | 0.000 | −0.001 | 0.000 | −0.001 | 0.005 | 0.01 | 0.01 | 0.01 |
| 9000 | 0.002 | 0.000 | 0.000 | 0.000 | 0.000 | 0.005 | 0.01 | 0.02 | 0.02 |
| 6000 | 0.004 | 0.000 | 0.001 | 0.000 | −0.001 | 0.005 | 0.01 | 0.01 | 0.02 |
| 4000 | 0.008 | 0.000 | 0.002 | −0.001 | 0.000 | 0.005 | 0.02 | 0.01 | 0.01 |
| 3000 | 0.010 | −0.001 | 0.002 | 0.000 | 0.000 | 0.005 | 0.01 | 0.02 | 0.01 |
| 2400 | 0.014 | −0.002 | 0.004 | −0.001 | 0.001 | 0.005 | 0.01 | 0.02 | 0.01 |
| 2000 | 0.019 | −0.002 | 0.006 | −0.002 | 0.001 | 0.005 | 0.01 | 0.01 | 0.02 |
| 1700 | 0.023 | −0.002 | 0.008 | −0.002 | 0.003 | 0.005 | 0.01 | 0.01 | 0.01 |
| 1450 | 0.030 | −0.002 | 0.011 | −0.003 | 0.005 | 0.005 | 0.01 | 0.01 | 0.02 |
| 1200 | 0.039 | −0.003 | 0.017 | −0.004 | 0.010 | 0.005 | 0.02 | 0.02 | 0.01 |
| 1050 | 0.050 | −0.006 | 0.023 | −0.005 | 0.016 | 0.006 | 0.02 | 0.02 | 0.02 |
| 900 | 0.065 | −0.010 | 0.035 | −0.008 | 0.025 | 0.007 | 0.02 | 0.02 | 0.02 |
| 864 | 0.070 | −0.011 | 0.039 | −0.010 | 0.028 | 0.008 | 0.02 | 0.02 | 0.02 |
| 830 | 0.077 | −0.014 | 0.045 | −0.012 | 0.033 | 0.010 | 0.02 | 0.02 | 0.02 |
| 797 | 0.085 | −0.016 | 0.052 | −0.016 | 0.041 | 0.012 | 0.02 | 0.02 | 0.02 |
| 780 | 0.089 | −0.018 | 0.056 | −0.017 | 0.045 | 0.013 | 0.03 | 0.03 | 0.02 |
| 764 | 0.093 | −0.020 | 0.060 | −0.020 | 0.048 | 0.015 | 0.03 | 0.03 | 0.02 |
| 731 | 0.107 | −0.030 | 0.074 | −0.029 | 0.062 | 0.023 | 0.04 | 0.04 | 0.02 |
| 697 | 0.123 | −0.040 | 0.092 | −0.040 | 0.080 | 0.034 | 0.06 | 0.06 | 0.03 |
| 680 | 0.131 | −0.046 | 0.100 | −0.045 | 0.088 | 0.039 | 0.07 | 0.07 | 0.03 |
| 664 | 0.140 | −0.051 | 0.109 | −0.050 | 0.097 | 0.044 | 0.08 | 0.08 | 0.03 |
| 631 | 0.157 | −0.059 | 0.127 | −0.059 | 0.116 | 0.056 | 0.10 | 0.10 | 0.04 |
| 600 | 0.173 | −0.070 | 0.146 | −0.070 | 0.135 | 0.065 | 0.12 | 0.12 | 0.05 |
| 565 | 0.191 | −0.077 | 0.164 | −0.077 | 0.154 | 0.069 | 0.14 | 0.14 | 0.06 |
| 531 | 0.209 | −0.082 | 0.184 | −0.083 | 0.174 | 0.076 | 0.17 | 0.17 | 0.06 |
| 520 | 0.217 | −0.083 | 0.192 | −0.083 | 0.184 | 0.076 | 0.18 | 0.18 | 0.06 |
| 450 | 0.250 | −0.089 | 0.227 | −0.090 | 0.219 | 0.086 | 0.22 | 0.22 | 0.07 |
| 390 | 0.272 | −0.092 | 0.250 | −0.093 | 0.240 | 0.093 | 0.25 | 0.25 | 0.08 |
| 340 | 0.290 | −0.093 | 0.267 | −0.096 | 0.257 | 0.098 | 0.26 | 0.26 | 0.08 |
| 300 | 0.300 | −0.096 | 0.275 | −0.097 | 0.264 | 0.100 | 0.27 | 0.27 | 0.09 |
| 260 | 0.312 | −0.093 | 0.283 | −0.096 | 0.271 | 0.102 | 0.28 | 0.28 | 0.09 |
| 225 | 0.321 | −0.090 | 0.288 | −0.096 | 0.274 | 0.104 | 0.28 | 0.28 | 0.09 |
| 195 | 0.333 | −0.090 | 0.294 | −0.098 | 0.278 | 0.108 | 0.29 | 0.29 | 0.09 |
| 170 | 0.347 | −0.088 | 0.301 | −0.098 | 0.283 | 0.110 | 0.29 | 0.29 | 0.10 |
| 145 | 0.369 | −0.087 | 0.315 | −0.099 | 0.294 | 0.116 | 0.30 | 0.30 | 0.10 |
| 125 | 0.397 | −0.089 | 0.336 | −0.103 | 0.310 | 0.126 | 0.31 | 0.31 | 0.11 |
| 105 | 0.449 | −0.106 | 0.376 | −0.122 | 0.346 | 0.151 | 0.33 | 0.33 | 0.13 |
| 90 | 0.501 | −0.126 | 0.420 | −0.143 | 0.384 | 0.174 | 0.36 | 0.36 | 0.15 |
| 75 | 0.559 | −0.155 | 0.466 | −0.172 | 0.426 | 0.202 | 0.41 | 0.40 | 0.17 |
| 62 | 0.606 | −0.173 | 0.501 | −0.190 | 0.457 | 0.222 | 0.43 | 0.43 | 0.19 |
| 50 | 0.644 | −0.188 | 0.534 | −0.203 | 0.484 | 0.238 | 0.45 | 0.46 | 0.20 |
| 40 | 0.665 | −0.192 | 0.550 | −0.209 | 0.494 | 0.247 | 0.47 | 0.47 | 0.21 |

The three sizes side by side, as 6×9×4 / 9×12×6 / 12×12×12 cells, with about 2667 / 451 / 80 kept sweeps at each temperature. A larger box whose energy stays above a smaller one's may have fallen out of equilibrium, and its entropy is then too high
| T (K) | Energy (meV/atom) | Heat capacity (k per shared site) | Strongest wave of Mn/Ni/Cu/Zn |
| --- | --- | --- | --- |
| 40000 | 4.57 / 4.54 / 4.53 | 0.00 / 0.00 / 0.00 | 0.03 / 0.01 / 0.00 |
| 16000 | 4.51 / 4.49 / 4.47 | 0.00 / 0.00 / 0.00 | 0.03 / 0.01 / 0.00 |
| 9000 | 4.44 / 4.42 / 4.41 | 0.00 / 0.00 / 0.00 | 0.03 / 0.01 / 0.00 |
| 6000 | 4.37 / 4.33 / 4.33 | 0.00 / 0.00 / 0.00 | 0.03 / 0.01 / 0.00 |
| 4000 | 4.23 / 4.20 / 4.16 | 0.00 / 0.00 / 0.00 | 0.03 / 0.01 / 0.00 |
| 3000 | 4.09 / 4.04 / 4.04 | 0.01 / 0.01 / 0.01 | 0.03 / 0.01 / 0.00 |
| 2400 | 3.94 / 3.89 / 3.88 | 0.01 / 0.01 / 0.01 | 0.03 / 0.01 / 0.00 |
| 2000 | 3.78 / 3.73 / 3.72 | 0.02 / 0.02 / 0.02 | 0.03 / 0.01 / 0.00 |
| 1700 | 3.59 / 3.55 / 3.52 | 0.03 / 0.03 / 0.03 | 0.03 / 0.01 / 0.00 |
| 1450 | 3.36 / 3.30 / 3.30 | 0.04 / 0.04 / 0.04 | 0.03 / 0.01 / 0.00 |
| 1200 | 2.99 / 2.92 / 2.91 | 0.07 / 0.07 / 0.07 | 0.03 / 0.01 / 0.01 |
| 1050 | 2.61 / 2.58 / 2.54 | 0.11 / 0.11 / 0.11 | 0.03 / 0.01 / 0.01 |
| 900 | 1.99 / 1.98 / 1.96 | 0.20 / 0.18 / 0.17 | 0.04 / 0.02 / 0.01 |
| 864 | 1.74 / 1.77 / 1.78 | 0.24 / 0.22 / 0.20 | 0.04 / 0.02 / 0.01 |
| 830 | 1.52 / 1.56 / 1.54 | 0.29 / 0.25 / 0.25 | 0.04 / 0.02 / 0.01 |
| 797 | 1.16 / 1.27 / 1.24 | 0.36 / 0.32 / 0.32 | 0.05 / 0.02 / 0.01 |
| 780 | 1.01 / 1.11 / 1.10 | 0.40 / 0.36 / 0.37 | 0.05 / 0.02 / 0.01 |
| 764 | 0.81 / 0.92 / 0.96 | 0.44 / 0.43 / 0.41 | 0.05 / 0.03 / 0.02 |
| 731 | 0.33 / 0.47 / 0.46 | 0.51 / 0.53 / 0.54 | 0.06 / 0.03 / 0.02 |
| 697 | −0.23 / −0.06 / −0.11 | 0.63 / 0.58 / 0.53 | 0.07 / 0.04 / 0.03 |
| 680 | −0.48 / −0.36 / −0.37 | 0.61 / 0.57 / 0.58 | 0.07 / 0.05 / 0.04 |
| 664 | −0.78 / −0.67 / −0.66 | 0.61 / 0.59 / 0.58 | 0.08 / 0.05 / 0.04 |
| 631 | −1.38 / −1.18 / −1.20 | 0.61 / 0.58 / 0.60 | 0.09 / 0.07 / 0.06 |
| 600 | −1.95 / −1.65 / −1.76 | 0.57 / 0.53 / 0.52 | 0.10 / 0.07 / 0.06 |
| 565 | −2.48 / −2.19 / −2.28 | 0.52 / 0.47 / 0.54 | 0.12 / 0.08 / 0.07 |
| 531 | −2.93 / −2.62 / −2.77 | 0.48 / 0.42 / 0.42 | 0.13 / 0.09 / 0.08 |
| 520 | −3.13 / −2.74 / −2.99 | 0.44 / 0.42 / 0.45 | 0.13 / 0.10 / 0.08 |
| 450 | −3.90 / −3.47 / −3.81 | 0.34 / 0.32 / 0.30 | 0.15 / 0.11 / 0.09 |
| 390 | −4.36 / −3.99 / −4.31 | 0.25 / 0.24 / 0.20 | 0.17 / 0.10 / 0.09 |
| 340 | −4.66 / −4.33 / −4.67 | 0.18 / 0.20 / 0.14 | 0.18 / 0.11 / 0.10 |
| 300 | −4.85 / −4.56 / −4.86 | 0.14 / 0.20 / 0.12 | 0.18 / 0.11 / 0.10 |
| 260 | −4.99 / −4.79 / −5.03 | 0.11 / 0.19 / 0.10 | 0.18 / 0.11 / 0.10 |
| 225 | −5.11 / −5.00 / −5.13 | 0.12 / 0.16 / 0.11 | 0.18 / 0.11 / 0.10 |
| 195 | −5.22 / −5.16 / −5.24 | 0.14 / 0.20 / 0.12 | 0.19 / 0.12 / 0.11 |
| 170 | −5.33 / −5.33 / −5.35 | 0.18 / 0.23 / 0.15 | 0.19 / 0.13 / 0.11 |
| 145 | −5.49 / −5.52 / −5.49 | 0.25 / 0.30 / 0.23 | 0.19 / 0.14 / 0.12 |
| 125 | −5.66 / −5.72 / −5.65 | 0.34 / 0.35 / 0.27 | 0.19 / 0.15 / 0.13 |
| 105 | −5.87 / −5.95 / −5.90 | 0.43 / 0.42 / 0.37 | 0.19 / 0.18 / 0.15 |
| 90 | −6.07 / −6.14 / −6.11 | 0.48 / 0.39 / 0.38 | 0.20 / 0.20 / 0.17 |
| 75 | −6.26 / −6.33 / −6.32 | 0.42 / 0.44 / 0.31 | 0.22 / 0.22 / 0.20 |
| 62 | −6.42 / −6.47 / −6.48 | 0.39 / 0.32 / 0.32 | 0.24 / 0.24 / 0.22 |
| 50 | −6.54 / −6.58 / −6.60 | 0.28 / 0.30 / 0.20 | 0.26 / 0.26 / 0.24 |
| 40 | −6.61 / −6.67 / −6.68 | 0.24 / 0.22 / 0.20 | 0.26 / 0.26 / 0.25 |
